# A search for the first reaction for S2: HfMo3F22

Its self-consistent runs, the preliminary ones and those for corrections included. Energies and band edges depend on the cutoff and k-points, and different programs and functionals share no zero
| Program | Functional | Cutoff (eV) | Cell | Å³/atom | k-points | Energy (eV) | Pressure (GPa) | Largest force (eV/Å) |
| --- | --- | --- | --- | --- | --- | --- | --- | --- |
| VASP | r2scan+rvv10 (spin) | 500 | Hf4F16 | 11.810 | 11 | −317.80547 |  | 0.0531 |
| VASP | r2scan+rvv10 | 600 | Hf4F16 | 11.557 | 6 | −317.78259 | 0.008 | 0.0222 |
| VASP | r2scan+rvv10 | 600 | Hf4F16 | 11.557 | 32 | −317.78367 | 0.045 | 0.0213 |
| VASP | r2scan+rvv10 (spin) | 500 | Mo4F24 | 13.980 | 8 | −249.80265 |  | 0.0553 |
| VASP | r2scan+rvv10 | 600 | Mo4F24 | 13.336 | 6 | −249.78988 | −0.036 | 0.0077 |
| VASP | r2scan+rvv10 | 600 | Mo4F24 | 13.336 | 16 | −249.79214 | 0.004 | 0.0087 |
| VASP | r2scan+rvv10 (spin) | 500 | Hf6F24 | 12.062 | 8 | −476.41559 |  | 0.1046 |
| VASP | r2scan+rvv10 | 600 | Hf6F24 | 11.857 | 6 | −476.40001 | 0.163 | 0.0254 |
| VASP | r2scan+rvv10 | 600 | Hf6F24 | 11.857 | 21 | −476.40094 | 0.191 | 0.0243 |
| VASP | r2scan+rvv10 (spin) | 500 | Cu1Mo1F6 | 12.879 | 26 | −73.03559 |  | 0.3249 |
| VASP | r2scan+rvv10 (spin) | 600 | Cu1Mo1F6 | 12.533 | 51 | −73.04966 | 0.070 | 0.0182 |
| VASP | r2scan+rvv10 | 500 | Cu1Mo1F6 | 12.533 | 76 | −72.49452 |  | 1.2299 |
| VASP | r2scan+rvv10 (spin) | 500 | Cu1Mo1F6 | 12.533 | 76 | −73.06128 |  | 0.0260 |
| VASP | r2scan+rvv10 (spin) | 500 | Cu1Mo1F6 | 12.533 | 76 | −73.29165 |  | 0.1693 |
| VASP | r2scan+rvv10 (spin) | 500 | Cu2Mo2F12 | 12.533 | 37 | −146.55875 |  | 0.1606 |
| VASP | r2scan+rvv10 (spin) | 500 | Cu1Mo1F6 | 12.533 | 74 | −73.06209 |  | 0.0256 |
| VASP | r2scan+rvv10 (spin) | 500 | Cu2Mo2F12 | 12.533 | 37 | −146.43324 |  | 0.1148 |
| VASP | r2scan+rvv10 (spin) | 500 | Cu1Mo1F6 | 12.533 | 74 | −73.06158 |  | 0.0387 |
| VASP | r2scan+rvv10 (spin) | 500 | Cu2Mo2F12 | 12.533 | 37 | −146.43339 |  | 0.1368 |
| VASP | r2scan+rvv10 (spin) | 500 | Cu1Mo1F6 | 12.533 | 74 | −73.06228 |  | 0.0387 |
| VASP | r2scan+rvv10 (spin) | 500 | Cu2Mo2F12 | 12.533 | 37 | −146.31248 |  | 0.3237 |
| VASP | r2scan+rvv10 (spin) | 500 | Cu2Mo2F12 | 12.533 | 37 | −146.28889 |  | 0.3154 |
| VASP | r2scan+rvv10 (spin) | 500 | Cu2Mo2F12 | 12.533 | 38 | −146.42517 |  | 0.3158 |
| VASP | r2scan+rvv10 (spin) | 500 | Cu1Mo1F6 | 12.533 | 74 | −73.06038 |  | 0.0280 |
| VASP | r2scan+rvv10 (spin) | 600 | Cu1Mo1F6 | 12.343 | 26 | −73.29308 | 0.035 | 0.0116 |
| VASP | r2scan+rvv10 (spin) | 600 | Cu1Mo1F6 | 12.343 | 106 | −73.29214 | −0.009 | 0.0131 |
| VASP | r2scan+rvv10 (spin) | 500 | Hf8F32 | 11.915 | 6 | −635.57654 |  | 0.0982 |
| VASP | r2scan+rvv10 | 600 | Hf8F32 | 11.664 | 4 | −635.54712 | 0.129 | 0.0127 |
| VASP | r2scan+rvv10 | 600 | Hf8F32 | 11.664 | 12 | −635.54594 | 0.142 | 0.0129 |
